# Local structure and the atoms' vibrations: Zr2Si3Se9O, polymorph S4

The nominal charges in Zr2Si3Se9O are Zr +4, Si +4, Se -2 and O -2.

Local structure and the atoms' vibrations of polymorph S4: near contacts, from the learned potential's harmonic phonons
| Pair | Contacts in the primitive cell | Mean length (Å) | Static variance (Å²) | Thermal σ² at 20 K (Å²) | At 300 K | Range of lengths (Å) | Range of σ² at 300 K |
| --- | --- | --- | --- | --- | --- | --- | --- |
| Si–O | 4 | 1.621 | 0.0000 | 0.0018 | 0.0019 | 1.617 to 1.623 | 0.0019 to 0.0019 |
| Si–Se | 20 | 2.278 | 0.0001 | 0.0020 | 0.0029 | 2.258 to 2.295 | 0.0028 to 0.0031 |
| Zr–Se | 28 | 2.747 | 0.0044 | 0.0022 | 0.0058 | 2.641 to 2.817 | 0.0046 to 0.0073 |

The atoms' vibrations in S4, where β is the reduced partition function ratio for a nominal isotope one unit heavier than the element's mean mass
| Element | Kinetic energy at 300 K (meV) | Mean force constant (N/m) | 1000 ln β per mass unit at 300 K | At 600 K |
| --- | --- | --- | --- | --- |
| O | 59.55 | 344 | 47.26 | 14.19 |
| Si | 52.17 | 334 | 17.81 | 4.83 |
| Se | 41.02 | 144 | 1.08 | 0.28 |
| Zr | 41.36 | 191 | 1.08 | 0.28 |

Limits and warnings
The motion is harmonic, so the peaks are symmetric. These values have no error bar of their own.
No separate long-range electric term is added to the phonons, so the splitting of longitudinal from transverse optical modes is missing at Γ and rough near it.

Wall time and hardware
The phonons, the pair distributions and the neutron spectra together, in the learned potential, for S4 (30 atoms in the cell): 22 s on one H100 and 20 CPU cores, both shared with up to five other calculations.
